# A search for the easiest sulfiding for S1: Be3V3Cu2IO12

Its self-consistent runs, the preliminary ones and those for corrections included. Energies and band edges depend on the cutoff and k-points, and different programs and functionals share no zero
| Program | Functional | Cutoff (eV) | Cell | Å³/atom | k-points | Energy (eV) | Pressure (GPa) | Largest force (eV/Å) |
| --- | --- | --- | --- | --- | --- | --- | --- | --- |
| VASP | r2scan+rvv10 (spin) | 500 | Be2O2 | 6.847 | 24 | −32.26271 |  | 0.0221 |
| VASP | r2scan+rvv10 | 600 | Be2O2 | 6.851 | 21 | −32.26701 | −0.002 | 0.0005 |
| VASP | r2scan+rvv10 | 600 | Be2O2 | 6.851 | 64 | −32.26726 | −0.002 | 0.0002 |
| VASP | r2scan+rvv10 (spin) | 500 | Cu5I7 | 30.752 | 8 | −225.59330 |  | 0.0326 |
| VASP | r2scan+rvv10 | 600 | Cu5I7 | 29.377 | 11 | −225.70404 | 0.020 | 0.0040 |
| VASP | r2scan+rvv10 (spin) | 500 | Cu5I7 | 29.377 | 18 | −225.70570 |  | 0.0212 |
| VASP | r2scan+rvv10 | 500 | Cu5I7 | 29.377 | 18 | −225.70570 |  | 0.0212 |
| VASP | r2scan+rvv10 (spin) | 500 | Cu5I7 | 29.377 | 18 | −225.70570 |  | 0.0211 |
| VASP | r2scan+rvv10 (spin) | 500 | Cu5I7 | 29.377 | 26 | −225.70362 |  | 0.0224 |
| VASP | r2scan+rvv10 (spin) | 500 | Cu5I7 | 29.377 | 18 | −225.70570 |  | 0.0213 |
| VASP | r2scan+rvv10 | 600 | Cu5I7 | 29.377 | 50 | −225.67132 | −0.054 | 0.0171 |
| VASP | r2scan+rvv10 (spin) | 500 | V2Cu1O6 | 10.893 | 31 | −96.20524 |  | 0.5282 |
| VASP | r2scan+rvv10 (spin) | 600 | V2Cu1O6 | 10.672 | 31 | −96.25779 | 0.059 | 0.0121 |
| VASP | r2scan+rvv10 (spin) | 600 | V2Cu1O6 | 10.672 | 148 | −96.25689 | 0.232 | 0.0130 |
| VASP | r2scan+rvv10 | 500 | V2Cu1O6 | 10.672 | 58 | −95.91132 |  | 0.3568 |
| VASP | r2scan+rvv10 (spin) | 500 | V2Cu1O6 | 10.672 | 58 | −96.22369 |  | 0.0235 |
| VASP | r2scan+rvv10 (spin) | 500 | V4Cu2O12 | 10.672 | 30 | −192.45798 |  | 0.0434 |
| VASP | r2scan+rvv10 (spin) | 500 | V4Cu2O12 | 10.672 | 31 | −192.47181 |  | 0.0433 |
| VASP | r2scan+rvv10 (spin) | 500 | V2Cu1O6 | 10.672 | 61 | −96.22384 |  | 0.0229 |
| VASP | r2scan+rvv10 (spin) | 600 | V4Cu2O12 | 10.672 | 62 | −192.53384 | 0.183 | 0.0556 |
| VASP | r2scan+rvv10 | 600 | S1H2 | 650.000 | 1 | −14.82476 | −0.001 | 0.0001 |
| VASP | r2scan+rvv10 | 600 | S1H2 | 650.000 | 1 | −14.82476 | −0.001 | 0.0002 |
| VASP | r2scan+rvv10 | 600 | O1H2 | 650.000 | 1 | −15.06425 | −0.002 | 0.0013 |
| VASP | r2scan+rvv10 | 600 | O1H2 | 650.000 | 1 | −15.06426 | −0.002 | 0.0012 |
| VASP | r2scan+rvv10 (spin) | 500 | Cu4I5 | 29.378 | 6 | −165.82488 |  | 0.0361 |
| VASP | r2scan+rvv10 | 600 | Cu4I5 | 28.628 | 9 | −165.85680 | 0.071 | 0.0011 |
| VASP | r2scan+rvv10 (spin) | 500 | Cu4I5 | 28.628 | 11 | −165.85616 |  | 0.0047 |
| VASP | r2scan+rvv10 | 500 | Cu4I5 | 28.628 | 11 | −165.85616 |  | 0.0046 |
| VASP | r2scan+rvv10 (spin) | 500 | Cu4I5 | 28.628 | 18 | −165.85475 |  | 0.0071 |
| VASP | r2scan+rvv10 (spin) | 500 | Cu4I5 | 28.628 | 11 | −165.85616 |  | 0.0046 |
| VASP | r2scan+rvv10 | 600 | Cu4I5 | 28.628 | 31 | −165.84515 | −0.144 | 0.0064 |
| VASP | r2scan+rvv10 (spin) | 500 | Cu6S4 | 15.237 | 9 | −97.33141 |  | 0.0318 |
| VASP | r2scan+rvv10 (spin) | 600 | Cu6S4 | 15.078 | 12 | −97.33013 | 0.015 | 0.0137 |
| VASP | r2scan+rvv10 | 500 | Cu6S4 | 15.078 | 27 | −97.31460 |  | 0.0462 |
| VASP | r2scan+rvv10 (spin) | 500 | Cu6S4 | 15.078 | 27 | −97.34802 |  | 0.0184 |
| VASP | r2scan+rvv10 (spin) | 500 | Cu6S4 | 15.078 | 27 | −97.31560 |  | 0.0458 |
| VASP | r2scan+rvv10 (spin) | 500 | Cu12S8 | 15.078 | 18 | −194.64614 |  | 0.0406 |
| VASP | r2scan+rvv10 (spin) | 500 | Cu6S4 | 15.078 | 30 | −97.34825 |  | 0.0209 |
| VASP | r2scan+rvv10 (spin) | 500 | Cu12S8 | 15.078 | 18 | −194.66854 |  | 0.0250 |
| VASP | r2scan+rvv10 (spin) | 500 | Cu12S8 | 15.078 | 24 | −194.63459 |  | 0.0506 |
| VASP | r2scan+rvv10 (spin) | 500 | Cu6S4 | 15.078 | 33 | −97.34863 |  | 0.0198 |
| VASP | r2scan+rvv10 (spin) | 500 | Cu6S4 | 15.075 | 16 | −97.34272 |  | 0.1062 |
| VASP | r2scan+rvv10 (spin) | 500 | Cu6S4 | 15.078 | 12 | −97.35792 |  | 0.0231 |
| VASP | r2scan+rvv10 (spin) | 500 | Cu6S4 | 15.075 | 16 | −97.34865 |  | 0.1549 |
| VASP | r2scan+rvv10 (spin) | 500 | Cu6S4 | 15.075 | 16 | −97.31817 |  | 0.1334 |
| VASP | r2scan+rvv10 (spin) | 500 | Cu6S4 | 15.075 | 16 | −97.32238 |  | 0.1846 |
| VASP | r2scan+rvv10 (spin) | 600 | Cu6S4 | 15.078 | 42 | −97.32823 | 0.064 | 0.0184 |
| VASP | r2scan+rvv10 (spin) | 500 | V2O4 | 9.779 | 15 | −70.80992 |  | 0.0001 |
| VASP | r2scan+rvv10 (spin) | 600 | V2O4 | 9.656 | 24 | −70.82915 | 0.282 | 0.0129 |
| VASP | r2scan+rvv10 | 500 | V2O4 | 9.656 | 36 | −70.33132 |  | 0.1467 |
| VASP | r2scan+rvv10 (spin) | 500 | V2O4 | 9.656 | 36 | −70.79242 |  | 0.0370 |
| VASP | r2scan+rvv10 (spin) | 500 | V2O4 | 9.656 | 36 | −70.51815 |  | 0.0458 |
| VASP | r2scan+rvv10 (spin) | 500 | V4O8 | 9.656 | 20 | −141.09205 |  | 0.5482 |
| VASP | r2scan+rvv10 (spin) | 500 | V4O8 | 9.656 | 28 | −141.24444 |  | 0.0795 |
| VASP | r2scan+rvv10 (spin) | 500 | V4O8 | 9.656 | 18 | −141.09711 |  | 0.5008 |
| VASP | r2scan+rvv10 (spin) | 500 | V2O4 | 9.656 | 36 | −70.79461 |  | 0.0437 |
| VASP | r2scan+rvv10 (spin) | 600 | V4O8 | 9.644 | 15 | −141.08277 | 0.127 | 0.0153 |
| VASP | r2scan+rvv10 (spin) | 600 | V2O4 | 9.656 | 90 | −70.82967 | 0.249 | 0.0399 |
| VASP | r2scan+rvv10 (spin) | 600 | V4O8 | 9.644 | 50 | −141.08183 | 0.182 | 0.0184 |
| VASP | r2scan+rvv10 (spin) | 600 | V4O8 | 9.704 | 15 | −141.38360 | 0.296 | 0.0314 |
| VASP | r2scan+rvv10 (spin) | 600 | V4O8 | 9.704 | 30 | −141.38598 | 0.300 | 0.0271 |
| VASP | r2scan+rvv10 (spin) | 500 | Be1S1O4 | 11.701 | 14 | −47.24676 |  | 0.1319 |
| VASP | r2scan+rvv10 | 600 | Be1S1O4 | 11.240 | 14 | −47.28747 | 0.050 | 0.0063 |
| VASP | r2scan+rvv10 | 600 | Be1S1O4 | 11.240 | 48 | −47.28753 | −0.047 | 0.0061 |
| VASP | r2scan+rvv10 (spin) | 500 | V2Cu2O6 | 9.872 | 14 | −106.99961 |  | 0.2339 |
| VASP | r2scan+rvv10 | 600 | V2Cu2O6 | 9.734 | 14 | −107.05013 | 0.247 | 0.0099 |
| VASP | r2scan+rvv10 | 600 | V2Cu2O6 | 9.734 | 40 | −107.05053 | 0.064 | 0.0083 |
| VASP | r2scan+rvv10 (spin) | 500 | V2Cu2O6 | 9.734 | 18 | −107.01911 |  | 0.0177 |
| VASP | r2scan+rvv10 | 500 | V2Cu2O6 | 9.734 | 18 | −107.01911 |  | 0.0171 |
| VASP | r2scan+rvv10 (spin) | 500 | Cu5I6 | 28.947 | 7 | −201.15327 |  | 0.0504 |
| VASP | r2scan+rvv10 | 600 | Cu5I6 | 28.151 | 12 | −201.14273 | −0.001 | 0.0029 |
| VASP | r2scan+rvv10 (spin) | 500 | Cu5I6 | 28.151 | 18 | −201.10719 |  | 0.0203 |
| VASP | r2scan+rvv10 | 500 | Cu5I6 | 28.151 | 18 | −201.10720 |  | 0.0203 |
| VASP | r2scan+rvv10 (spin) | 500 | Cu5I6 | 28.151 | 18 | −201.10719 |  | 0.0204 |
| VASP | r2scan+rvv10 | 600 | Cu5I6 | 28.151 | 53 | −201.10966 | 0.121 | 0.0136 |
| VASP | r2scan+rvv10 (spin) | 500 | V2O4 | 9.792 | 20 | −70.80802 |  | 0.0071 |
| VASP | r2scan+rvv10 (spin) | 600 | V2O4 | 9.671 | 35 | −70.82908 | −0.099 | 0.0090 |
| VASP | r2scan+rvv10 | 500 | V2O4 | 9.671 | 52 | −70.32612 |  | 0.0053 |
| VASP | r2scan+rvv10 (spin) | 500 | V2O4 | 9.671 | 52 | −70.78714 |  | 0.0175 |
| VASP | r2scan+rvv10 (spin) | 500 | V2O4 | 9.671 | 52 | −70.46719 |  | 0.0710 |
| VASP | r2scan+rvv10 (spin) | 500 | V4O8 | 9.671 | 30 | −141.09728 |  | 0.4043 |
| VASP | r2scan+rvv10 (spin) | 500 | V2O4 | 9.671 | 54 | −70.79001 |  | 0.0583 |
| VASP | r2scan+rvv10 (spin) | 500 | V4O8 | 9.671 | 40 | −141.23201 |  | 0.0415 |
| VASP | r2scan+rvv10 (spin) | 500 | V4O8 | 9.671 | 27 | −141.10812 |  | 0.3626 |
| VASP | r2scan+rvv10 (spin) | 500 | V2O4 | 9.671 | 54 | −70.79463 |  | 0.0489 |
| VASP | r2scan+rvv10 (spin) | 600 | V2O4 | 9.671 | 141 | −70.83120 | −0.152 | 0.0787 |
| VASP | r2scan+rvv10 (spin) | 500 | Cu4I4 | 27.271 | 10 | −140.93732 |  | 0.0447 |
| VASP | r2scan+rvv10 | 600 | Cu4I4 | 26.358 | 8 | −140.91801 | 0.022 | 0.0072 |
| VASP | r2scan+rvv10 | 600 | Cu4I4 | 26.358 | 20 | −140.98512 | −0.248 | 0.0114 |
| VASP | r2scan+rvv10 (spin) | 500 | V2O4 | 9.738 | 25 | −70.80844 |  | 0.0448 |
| VASP | r2scan+rvv10 (spin) | 600 | V2O4 | 9.658 | 46 | −70.82906 | 0.191 | 0.0169 |
| VASP | r2scan+rvv10 | 500 | V2O4 | 9.658 | 70 | −70.33059 |  | 0.1477 |
| VASP | r2scan+rvv10 (spin) | 500 | V2O4 | 9.658 | 70 | −70.79243 |  | 0.0377 |
| VASP | r2scan+rvv10 (spin) | 500 | V2O4 | 9.658 | 70 | −70.51823 |  | 0.0514 |
| VASP | r2scan+rvv10 (spin) | 500 | V4O8 | 9.658 | 40 | −141.09335 |  | 0.5492 |
| VASP | r2scan+rvv10 (spin) | 500 | V4O8 | 9.658 | 35 | −141.24414 |  | 0.0799 |
| VASP | r2scan+rvv10 (spin) | 500 | V4O8 | 9.658 | 35 | −141.10622 |  | 0.3349 |
| VASP | r2scan+rvv10 (spin) | 600 | V4O8 | 9.720 | 26 | −141.38628 | −0.143 | 0.0147 |
| VASP | r2scan+rvv10 (spin) | 600 | V2O4 | 9.658 | 216 | −70.83079 | 0.137 | 0.0512 |
| VASP | r2scan+rvv10 (spin) | 600 | V4O8 | 9.720 | 65 | −141.38565 | −0.151 | 0.0156 |
